# Self-consistent phonons for S1: Ga3CoCl6

Its self-consistent runs, the preliminary ones and those for corrections included. Energies and band edges depend on the cutoff and k-points, and different programs and functionals share no zero. A gap that is reported also takes in k-points off these meshes
| Program | Functional | Cutoff (eV) | Cell | Å³/atom | k-points | Energy (eV) | Band edges on its mesh (eV) | Pressure (GPa) | Largest force (eV/Å) |
| --- | --- | --- | --- | --- | --- | --- | --- | --- | --- |
| Our DFT code | r2scan+rvv10 | 500 | Co1Ga3Cl6 | 21.218 | 12 | −23005.64184 | 4.8809 6.9777 | −0.077 | 0.0415 |
| Our DFT code | r2scan+rvv10 | 500 | Co1Ga3Cl6 | 21.204 | 12 | −23005.64199 | 4.8862 6.9909 | 0.003 | 0.0071 |
| Our DFT code | r2scan+rvv10 | 500 | Co1Ga3Cl6 | 21.204 | 34 | −23005.64203 | 4.9080 6.9688 | 0.003 | 0.0071 |
| Our DFT code | r2scan+rvv10 | 500 | Co1Ga3Cl6 | 21.204 | 24 | −23005.64202 | 4.9040 7.0192 | 0.003 | 0.0071 |
| Our DFT code | r2scan+rvv10 | 500 | Co3Ga9Cl18 | 21.885 | 8 | −69013.92106 | 4.7709 6.3726 | 0.035 | 3.0737 |
| Our DFT code | r2scan+rvv10 | 500 | Co3Ga9Cl18 | 21.885 | 8 | −69014.36098 | 4.6204 6.4578 | −0.310 | 2.2072 |
| Our DFT code | r2scan+rvv10 | 500 | Co3Ga9Cl18 | 21.885 | 8 | −69014.54294 | 4.6511 6.4318 | −0.475 | 3.1743 |
| Our DFT code | r2scan+rvv10 | 500 | Co3Ga9Cl18 | 21.885 | 8 | −69014.10252 | 4.6645 6.2857 | −0.804 | 2.6449 |
| Our DFT code | r2scan+rvv10 | 500 | Co3Ga9Cl18 | 21.885 | 8 | −69014.66438 | 4.8179 6.4198 | −0.217 | 2.1517 |
| Our DFT code | r2scan+rvv10 | 500 | Co3Ga9Cl18 | 21.885 | 8 | −69015.01213 | 4.6464 6.4112 | −0.075 | 2.0727 |
| Our DFT code | r2scan+rvv10 | 500 | Co3Ga9Cl18 | 21.885 | 8 | −69014.23185 | 4.6602 6.4604 | 1.175 | 2.6383 |
| Our DFT code | r2scan+rvv10 | 500 | Co3Ga9Cl18 | 21.885 | 8 | −69013.79925 | 4.8061 6.4888 | 0.596 | 3.1480 |
| Our DFT code | r2scan+rvv10 | 500 | Co3Ga9Cl18 | 21.885 | 8 | −69014.60609 | 4.5877 6.3516 | −1.305 | 2.2626 |
| Our DFT code | r2scan+rvv10 | 500 | Co3Ga9Cl18 | 21.885 | 8 | −69014.40234 | 4.6085 6.3155 | −0.196 | 1.8293 |
| Our DFT code | r2scan+rvv10 | 500 | Co3Ga9Cl18 | 21.885 | 8 | −69014.35906 | 4.6955 6.4009 | 0.247 | 2.3068 |
| Our DFT code | r2scan+rvv10 | 500 | Co3Ga9Cl18 | 21.885 | 8 | −69014.04409 | 4.6339 6.2348 | 0.936 | 4.6001 |
| Our DFT code | r2scan+rvv10 | 500 | Co3Ga9Cl18 | 21.885 | 8 | −69014.64224 | 4.7303 6.4196 | −0.766 | 2.2896 |
| Our DFT code | r2scan+rvv10 | 500 | Co3Ga9Cl18 | 21.885 | 8 | −69014.71228 | 4.7588 6.3824 | −0.024 | 2.1381 |
